# Searches of neighbouring compositions: Sr5Ge2Cl2

DFT here is VASP in r²SCAN+rVV10. “The potential” is a learned interatomic potential.

Sr3GeCl2, as DFT relaxed it:
C2/c; a 9.761, b 13.928, c 5.867, α 90.0, β 111.2, γ 90.0
Sr 4e 0.500 0.085 0.250
Sr 8f 0.840 0.140 0.935
Ge 4e 0.500 0.167 0.750
Cl 8f 0.160 0.077 0.060
Sr has 5 or 6 Ge/Cl at 3.02–3.51 Å.

The relaxation of Sr3GeCl2 on the coarser k-mesh, printed by the script:
step   energy/eV  volume/Å³  force/(eV/Å)  pressure/GPa  cycles
   1  -188.34646    369.869        0.0616          0.28       8
   2  -188.33879    377.316         0.064        -0.389      12
   3  -188.35099    371.777        0.0028         0.015      14

VASP's OSZICAR for Sr3GeCl2, on the final 4×3×3 k-mesh:
       N       E                     dE             d eps       ncg     rms          rms(c)
DAV:   1    -0.188391623926E+03   -0.18839E+03   -0.36982E+00  2448   0.130E+01    0.340E+01
DAV:   2    -0.188360199744E+03    0.31424E-01   -0.25296E-01  3144   0.447E+00    0.210E+01
DAV:   3    -0.188366677467E+03   -0.64777E-02   -0.16039E-01  2760   0.237E+00    0.611E+00
DAV:   4    -0.188360092409E+03    0.65851E-02   -0.55304E-02  3088   0.181E+00    0.323E+00
DAV:   5    -0.188360740012E+03   -0.64760E-03   -0.43649E-03  3412   0.366E-01    0.836E-01
DAV:   6    -0.188360698504E+03    0.41508E-04   -0.30173E-04  2976   0.964E-02    0.278E-01
DAV:   7    -0.188360682213E+03    0.16291E-04   -0.50658E-05  2888   0.377E-02    0.137E-01
DAV:   8    -0.188360683968E+03   -0.17548E-05   -0.54944E-06  1816   0.165E-02
   1 F= -.18836068E+03 E0= -.18836068E+03  d E =-.111006E-20

Sr9Ge4Cl2, as DFT relaxed it:
F-43m; a 15.502, b 15.502, c 15.502, α 90.0, β 90.0, γ 90.0
Sr 24g 0.946 0.250 0.750
Sr 24f 0.000 0.263 0.500
Sr 16e 0.659 0.341 0.341
Sr 4b 0.000 0.000 0.500
Sr 4a 0.500 0.000 0.500
Ge 16e 0.866 0.134 0.134
Ge 16e 0.614 0.386 0.614
Cl 16e 0.620 0.380 0.880
Sr has 3 to 8 Ge/Cl at 3.02–3.59 Å.

The relaxation of Sr9Ge4Cl2 on the coarser k-mesh, printed by the script:
step   energy/eV  volume/Å³  force/(eV/Å)  pressure/GPa  cycles
   1  -515.04876    931.178        0.0656         0.084      11
   2  -515.01319    949.926        0.0699         -0.55       5
   3  -515.06011    931.398         0.014         0.018      23

VASP's OSZICAR for Sr9Ge4Cl2, on the final 3×3×3 k-mesh:
       N       E                     dE             d eps       ncg     rms          rms(c)
DAV:   1    -0.515332355214E+03   -0.51533E+03   -0.11496E+01  1672   0.137E+01    0.601E+01
DAV:   2    -0.515141840777E+03    0.19051E+00   -0.89888E-01  2200   0.569E+00    0.342E+01
DAV:   3    -0.515136860533E+03    0.49802E-02   -0.68294E-01  2120   0.264E+00    0.534E+00
DAV:   4    -0.515119889397E+03    0.16971E-01   -0.16418E-01  2256   0.209E+00    0.411E+00
DAV:   5    -0.515122510703E+03   -0.26213E-02   -0.13327E-02  2576   0.427E-01    0.146E+00
DAV:   6    -0.515121970327E+03    0.54038E-03   -0.32662E-03  2032   0.174E-01    0.577E-01
DAV:   7    -0.515121920045E+03    0.50282E-04   -0.42205E-04  2256   0.887E-02    0.713E-02
DAV:   8    -0.515121907880E+03    0.12165E-04   -0.28647E-05  1352   0.202E-02    0.709E-02
DAV:   9    -0.515121891340E+03    0.16539E-04   -0.75007E-06  1024   0.165E-02    0.861E-03
DAV:  10    -0.515121895142E+03   -0.38018E-05   -0.28962E-06  1024   0.123E-02
   1 F= -.51512190E+03 E0= -.51512190E+03  d E =-.808101E-30

Sr7Ge3Cl2, as DFT relaxed it:
P-1; a 8.418, b 9.563, c 9.748, α 104.8, β 90.1, γ 93.8
Sr 2i 0.048 0.002 0.750
Sr 2i 0.157 0.619 0.652
Sr 2i 0.872 0.402 0.845
Sr 2i 0.345 0.297 0.829
Sr 2i 0.673 0.708 0.678
Sr 2i 0.704 0.072 0.546
Sr 2i 0.294 0.929 0.010
Ge 2i 0.447 0.969 0.742
Ge 2i 0.934 0.752 0.937
Ge 2i 0.068 0.253 0.562
Cl 2i 0.388 0.620 0.938
Cl 2i 0.595 0.392 0.627
Sr has 4 to 6 Ge/Cl at 2.96–3.91 Å.

The relaxation of Sr7Ge3Cl2 on the coarser k-mesh, printed by the script:
step   energy/eV  volume/Å³  force/(eV/Å)  pressure/GPa  cycles
   1  -406.00265    755.938        0.0935         0.183      10
   2  -405.98059    771.156        0.0892        -0.389      13
   3  -406.01395    756.956        0.0088          0.03      16

VASP's OSZICAR for Sr7Ge3Cl2, on the final 3×3×3 k-mesh:
       N       E                     dE             d eps       ncg     rms          rms(c)
DAV:   1    -0.406305394994E+03   -0.40631E+03   -0.93466E+00  5232   0.166E+01    0.499E+01
DAV:   2    -0.406112916666E+03    0.19248E+00   -0.96721E-01  6160   0.584E+00    0.320E+01
DAV:   3    -0.406099585102E+03    0.13332E-01   -0.64225E-01  5536   0.380E+00    0.103E+01
DAV:   4    -0.406078015818E+03    0.21569E-01   -0.19666E-01  6248   0.243E+00    0.444E+00
DAV:   5    -0.406079449188E+03   -0.14334E-02   -0.16988E-02  6760   0.531E-01    0.621E-01
DAV:   6    -0.406079409708E+03    0.39479E-04   -0.11906E-03  6632   0.106E-01    0.302E-01
DAV:   7    -0.406079302698E+03    0.10701E-03   -0.44311E-04  5304   0.755E-02    0.555E-01
DAV:   8    -0.406079301637E+03    0.10606E-05   -0.22423E-04  5896   0.757E-02    0.179E-01
DAV:   9    -0.406079294620E+03    0.70165E-05   -0.28148E-05  4472   0.210E-02
   1 F= -.40607929E+03 E0= -.40607929E+03  d E =-.111588E-12

The lowest states of the two searches for Sr8Ge3Cl4, in the potential:
group  atoms  Å³/atom  meV/atom
P-1       60    31.86       0.0
P-1       45    31.80       4.6
P-1       15    31.81       5.4
P-1       15    31.82       5.4
P1        60    32.62       8.8
P1        60    32.52       9.4
Cm        15    31.51       9.8
Cm        15    31.41      10.0
P1        60    32.68      11.0
Pm        30    34.15      14.9
P1        15    33.05      19.9
P1        30    32.95      21.2

The lowest of them:
P-1; a 9.466, b 13.899, c 15.821, α 112.6, β 94.2, γ 92.5
Sr 2i 0.136 0.987 0.418
Sr 2i 0.381 0.867 0.916
Sr 2i 0.637 0.619 0.536
Sr 2i 0.889 0.554 0.135
Sr 2i 0.508 0.449 0.252
Sr 2i 0.021 0.715 0.426
Sr 2i 0.725 0.855 0.300
Sr 2i 0.785 0.826 0.908
Sr 2i 0.069 0.728 0.039
Sr 2i 0.398 0.993 0.212
Sr 2i 0.918 0.002 0.205
Sr 2i 0.589 0.674 0.028
Sr 2i 0.117 0.415 0.281
Sr 2i 0.436 0.842 0.518
Sr 2i 0.240 0.710 0.633
Sr 2i 0.290 0.660 0.241
Ge 2i 0.824 0.569 0.908
Ge 2i 0.627 0.905 0.087
Ge 2i 0.336 0.598 0.418
Ge 2i 0.435 0.233 0.265
Ge 2i 0.028 0.786 0.241
Ge 2i 0.846 0.085 0.410
Cl 2i 0.075 0.792 0.818
Cl 2i 0.438 0.929 0.371
Cl 2i 0.828 0.501 0.314
Cl 2i 0.727 0.795 0.463
Cl 2i 0.946 0.632 0.562
Cl 2i 0.595 0.632 0.195
Cl 2i 0.142 0.948 0.065
Cl 2i 0.312 0.647 0.922
Sr has 4 to 6 Ge/Cl at 2.89–3.68 Å.

The lowest states of the two searches for Sr7Ge3Cl2, in the potential:
group  atoms  Å³/atom  meV/atom
P-1       24    31.50       0.0
P-1       24    31.50       0.0
Cm        36    31.80       4.0
Cm        36    31.80       4.0
P-1       36    31.68       4.6
P-1       36    31.67       4.6
P-1       36    31.50       6.4
P1        36    31.50       6.4
P1        24    32.88      28.4
P-1       24    32.90      28.6
P1        36    32.07      28.6
P-1       24    32.90      28.6

The lowest of them:
P-1; a 8.440, b 9.538, c 9.737, α 104.8, β 90.1, γ 93.8
Sr 2i 0.046 0.001 0.751
Sr 2i 0.156 0.619 0.651
Sr 2i 0.873 0.402 0.845
Sr 2i 0.345 0.297 0.829
Sr 2i 0.676 0.709 0.679
Sr 2i 0.704 0.072 0.547
Sr 2i 0.295 0.927 0.011
Ge 2i 0.447 0.968 0.742
Ge 2i 0.936 0.753 0.937
Ge 2i 0.068 0.252 0.562
Cl 2i 0.388 0.619 0.942
Cl 2i 0.595 0.394 0.632
Sr has 4 to 6 Ge/Cl at 2.95–3.91 Å.

The lowest states of the two searches for Sr3GeCl2, in the potential:
group  atoms  Å³/atom  meV/atom
C2/c      12    30.82       0.0
C2/c      12    30.82       0.0
Cc        24    30.33       4.6
P1        24    29.90       9.6
P1        48    30.69       9.9
C2/m      12    32.44      15.2
C2/m      12    32.44      15.2
P1        48    31.03      16.3
P1        24    30.66      19.8
C2/c      12    30.65      20.4
Pmmn      12    31.36      21.4
P3112     18    30.62      21.9

The lowest of them:
C2/c; a 9.743, b 13.906, c 5.854, α 90.0, β 111.2, γ 90.0
Sr 4e 0.500 0.086 0.750
Sr 8f 0.840 0.140 0.434
Ge 4e 0.500 0.167 0.250
Cl 8f 0.159 0.076 0.559
Sr has 5 or 6 Ge/Cl at 3.00–3.52 Å.

The lowest states of the two searches for Sr9Ge4Cl2, in the potential:
group  atoms  Å³/atom  meV/atom
F-43m     30    31.04       0.0
F-43m     30    31.04       0.0
P1        45    33.94      14.5
P1        45    33.99      15.6
C2        30    33.79      18.2
R3        45    33.55      18.3
P-3m1     15    33.51      18.4
R3m       30    31.42      18.9
Fd-3m     30    31.23      28.6
P1        30    32.88      28.8
P-1       30    31.89      29.0
C2/m      15    34.02      29.3

The lowest of them:
F-43m; a 15.501, b 15.501, c 15.501, α 90.0, β 90.0, γ 90.0
Sr 24g 0.445 0.250 0.750
Sr 24f 0.500 0.000 0.738
Sr 16e 0.159 0.341 0.159
Sr 4b 0.500 0.000 0.000
Sr 4a 0.000 0.000 0.000
Ge 16e 0.367 0.133 0.367
Ge 16e 0.613 0.113 0.113
Cl 16e 0.121 0.379 0.621
Sr has 3 to 8 Ge/Cl at 3.01–3.57 Å.

The lowest states of the two searches for Sr11Ge5Cl2, in the potential:
group  atoms  Å³/atom  meV/atom
P-1       36    33.88       0.0
P-1       36    33.88       0.0
P-1       36    33.51       1.1
P1        36    33.51       1.1
P-1       36    33.01       6.1
P1        36    33.54       7.5
P1        36    33.57       8.6
P1        54    33.63       8.9
P1        36    33.68       9.9
P-1       36    32.72      10.6
P1        36    33.73      11.0
P1        36    33.99      13.3

The lowest of them:
P-1; a 8.307, b 10.073, c 14.815, α 99.5, β 93.9, γ 90.5
Sr 2i 0.665 0.329 0.254
Sr 2i 0.603 0.826 0.974
Sr 2i 0.636 0.376 0.618
Sr 2i 0.101 0.372 0.564
Sr 2i 0.232 0.225 0.781
Sr 2i 0.842 0.074 0.414
Sr 2i 0.937 0.077 0.129
Sr 2i 0.722 0.182 0.827
Sr 2i 0.309 0.124 0.358
Sr 2i 0.739 0.474 0.021
Sr 2i 0.115 0.452 0.183
Ge 2i 0.567 0.031 0.181
Ge 2i 0.519 0.453 0.834
Ge 2i 0.901 0.154 0.644
Ge 2i 0.021 0.332 0.348
Ge 2i 0.028 0.258 0.978
Cl 2i 0.530 0.362 0.425
Cl 2i 0.366 0.171 0.568
Sr has 3 to 5 Ge/Cl at 2.81–3.81 Å.

The lowest of them:
P-1; a 8.239, b 8.341, c 8.687, α 88.1, β 68.6, γ 75.8
Sr 2i 0.986 0.995 0.722
Sr 2i 0.993 0.503 0.287
Sr 2i 0.480 0.155 0.666
Sr 2i 0.480 0.670 0.815
Ge 2i 0.220 0.194 0.443
Cl 2i 0.282 0.686 0.602
Cl 2i 0.773 0.005 0.084
Cl 2i 0.765 0.576 0.074
Cl 2i 0.306 0.679 0.184
Sr has 6 Ge/Cl at 2.86–3.35 Å.
